# Thermal conductivity of the lattice: BaEuZnBr6, polymorph F3

The nominal charges in BaEuZnBr6 are Ba +2, Eu +2, Zn +2 and Br -1.

Thermal conductivity of the lattice of polymorph F3, from three-phonon and isotope scattering in the learned potential (phono3py, relaxation times, with the terms between branches)
Polymorph F3 is an ensemble of orderings, and the values are those of ordering F3-1 (P1, 36 atoms) alone. It stands for 8% of the weight at 300 K, which is its own and that of any other orderings that weren't calculated and are assigned to it. It is periodic, so disorder among the sites isn't included.
| T (K) | Mean over directions (W/(m K)) | Share from coherence between branches |
| --- | --- | --- |
| 100 | 0.944 | 19% |
| 200 | 0.601 | 38% |
| 300 | 0.489 | 49% |
| 600 | 0.368 | 66% |
| 900 | 0.321 | 74% |

At 300 K, in W/(m K)
| Mean | Error bar | Along a | Along b | Along c | Mean with 30 nm grains |
| --- | --- | --- | --- | --- | --- |
| 0.49 | ±0.15 | 0.551 | 0.521 | 0.404 | 0.425 |

Sources of the error bar of F3, added in quadrature
| Source | Arithmetic | Change (W/(m K)) |
| --- | --- | --- |
| Mesh, carried on to an endless one | (0.489 − 0.423)/(∛(147/50) − 1) | 0.153 |
| Range of the constants | 0.434 − 0.423 | 0.011 |

Diffusivity κ/C and effusivity √(κC) of F3, from the mean conductivity and the harmonic heat capacity
| T (K) | κ (W/(m K)) | C (MJ/(m³ K)) | Diffusivity (mm²/s) | Effusivity (W √s/(m² K)) |
| --- | --- | --- | --- | --- |
| 100 | 0.944 | 1.07 | 0.886 | 1000 |
| 300 | 0.489 | 1.26 | 0.387 | 790 |
| 600 | 0.368 | 1.29 | 0.286 | 690 |

The modes of F3 at 300 K, with medians weighted by the heat carried as particles
| Median frequency (THz) | Speed (km/s) | Lifetime (ps) | Mean free path (nm) |
| --- | --- | --- | --- |
| 0.8 | 1.30 | 6.2 | 8.6 |

Anharmonicity of F3
| T (K) | Width ÷ frequency, capped at 100%, mean by heat capacity | Heat capacity in overdamped modes | Anharmonic share of the rms force |
| --- | --- | --- | --- |
| 100 | 1.3% | 0.0% | 21% |
| 300 | 4.0% | 0.0% | 31% |
| 600 | 8.0% | 0.0% | 45% |

Limits and warnings
The bar is the mean's alone, and covers the mesh and the range of the third-order constants, but those constants weren't tested against DFT for F3. It doesn't cover the harmonic supercell's size, four-phonon scattering, the shift of frequencies with temperature or defects, which may matter more.
In F3 a coarser mesh changes the value at 300 K by −13%, so it isn't converged to better than that.
The potential has no spins, so magnetic order, its heat capacity and its coupling to the lattice are left out.
In F3 45% of the rms force at 600 K isn't harmonic, so its values at that temperature and above are rough.
No separate long-range electric term is added to the phonons, so the splitting of longitudinal from transverse optical modes is missing at Γ and rough near it.
The values are for a perfect crystal, and assume that the phase survives at each temperature.

Wall time and hardware
The test of anharmonicity, the third-order constants and phono3py's three runs, in the learned potential, for F3 (36 atoms in the cell): 910 s on one H100 and 20 CPU cores, both shared with up to five other calculations.


The mesh misses the longest sound waves, which its part of the bar doesn't cover. In other structures that left the conductivity
  too low as a rule, most of all when cold.